# Powder patterns and thermal motion: Ga2Ir3Pb3O12, polymorph F3

DFT here is VASP in r²SCAN+rVV10.

The nominal charges in Ga2Ir3Pb3O12 are Ga +3, Ir +4, Pb +2 and O -2.

Conventional cell of polymorph F3 at 300 K, from DFT's static cell and the learned potential's expansion by zero-point and thermal motion together
Polymorph F3's values are those of ordering F3-1 (Cm, 20 atoms) alone. It stands for 100% of the weight at 300 K, which is its own and that of any other orderings that weren't calculated and are assigned to it. It is periodic, so disorder among the sites isn't included.
| Space group | a (Å) | b | c | α (°) | β | γ |
| --- | --- | --- | --- | --- | --- | --- |
| Cm | 12.321 | 3.189 | 13.345 | 90.0 | 102.9 | 90.0 |

Its highest X-ray peaks from 2θ = 3.1° to 70°, simulated for a wavelength of 1.5406 Å and lines 0.12° wide, each given by the reflection that adds the most at its top, and how far the learned potential's own cell would shift that
| h k l | d (Å) | 2θ (°) | Peak's height (highest = 100) | Shift in 2θ (°) |
| --- | --- | --- | --- | --- |
| 2 0 3 | 3.193 | 27.92 | 55 | −0.03 |
| 2 0 −4 | 3.172 | 28.11 | 100 | −0.04 |
| 4 0 −1 | 3.080 | 28.97 | 64 | −0.05 |
| 1 1 −2 | 2.849 | 31.37 | 54 | 0.18 |
| 1 1 2 | 2.725 | 32.84 | 93 | 0.18 |
| 3 1 −2 | 2.445 | 36.72 | 44 | 0.14 |

Mean square displacements in F3 at 300 K, in the learned potential (Å²)
| O | Ga | Ir | Pb |
| --- | --- | --- | --- |
| 0.0063 | 0.0047 | 0.0032 | 0.0084 |

Limits and warnings
Texture, absorption, anomalous scattering and diffuse scattering are left out.
Each ordering is periodic, so lines that come only from its order would be weaker, broader or absent in a disordered sample.
The neutron pattern is the nuclei's alone, with no magnetic lines.
Neutrons are strongly absorbed by natural Ir, and that absorption is left out.
For Pb in F3 43% of the rms force isn't harmonic at 600 K, so that element's motion is rough from there.
No separate long-range electric term is added to the phonons, so the splitting of longitudinal from transverse optical modes is missing at Γ and rough near it.
